# A search for the voltage window for S4: Sr2HSN

Its self-consistent runs, the preliminary ones and those for corrections included. Energies and band edges depend on the cutoff and k-points, and different programs and functionals share no zero
| Program | Functional | Cutoff (eV) | Cell | Å³/atom | k-points | Energy (eV) | Pressure (GPa) | Largest force (eV/Å) |
| --- | --- | --- | --- | --- | --- | --- | --- | --- |
| VASP | r2scan+rvv10 (spin) | 500 | Sr1S1 | 27.654 | 10 | −32.35465 |  | 0.0000 |
| VASP | r2scan+rvv10 | 600 | Sr1S1 | 27.255 | 8 | −32.35205 | −0.009 | 0.0000 |
| VASP | r2scan+rvv10 | 600 | Sr1S1 | 27.255 | 20 | −32.35775 | −0.011 | 0.0000 |
| VASP | r2scan+rvv10 (spin) | 500 | Sr4H4N4 | 13.893 | 12 | −138.14850 |  | 0.1686 |
| VASP | r2scan+rvv10 | 600 | Sr4H4N4 | 13.649 | 10 | −138.18239 | −0.018 | 0.0148 |
| VASP | r2scan+rvv10 | 600 | Sr4H4N4 | 13.649 | 30 | −138.19137 | −0.021 | 0.0123 |
| VASP | r2scan+rvv10 (spin) | 500 | Li8H4N4 | 8.518 | 12 | −91.58602 |  | 0.1526 |
| VASP | r2scan+rvv10 | 600 | Li8H4N4 | 8.175 | 10 | −91.68926 | −0.088 | 0.0238 |
| VASP | r2scan+rvv10 | 600 | Li8H4N4 | 8.175 | 36 | −91.69132 | −0.202 | 0.0160 |
| VASP | r2scan+rvv10 (spin) | 500 | Sr2H1N1 | 19.843 | 10 | −54.72795 |  | 0.0540 |
| VASP | r2scan+rvv10 | 600 | Sr2H1N1 | 19.528 | 8 | −54.72760 | −0.003 | 0.0038 |
| VASP | r2scan+rvv10 | 600 | Sr2H1N1 | 19.528 | 35 | −54.73450 | −0.029 | 0.0146 |
| VASP | r2scan+rvv10 (spin) | 500 | Li8H2N2 | 9.508 | 14 | −62.87292 |  | 0.0283 |
| VASP | r2scan+rvv10 | 600 | Li8H2N2 | 9.532 | 8 | −62.91606 | −0.024 | 0.0086 |
| VASP | r2scan+rvv10 | 600 | Li8H2N2 | 9.532 | 36 | −62.91831 | −0.034 | 0.0080 |
